# Tests for magnetic moments: Al3Co2Cu9B2P2Cl36

The nominal charges in Al3Co2Cu9B2P2Cl36 are Al +3, Co +3, Cu +1, B +3, P +3 and Cl -1.

Our DFT code, spin-polarised r²SCAN+U with U in eV of Co 4.46, polymorph F1 (state F1-1), seeded moments: free atoms (some lines and columns)
Crystal: 54 atoms, lattice volume = 1236.821 Å³
Starting moments: Σ|m| = 8 μB on 2 of 54 sites
SCF iter   1: F=-111953.743202 eV  dr2=6.43e2  M=0.000 μB ∫|m|=0.786 μB
SCF iter   2: F=-112363.227393 eV  dr2=1.20e2  M=6.006 μB ∫|m|=7.023 μB
SCF iter  14: F=-112456.061234 eV  dr2=1.15e-3  M=6.000 μB ∫|m|=6.135 μB
SCF iter  27: F=-112456.069586 eV  dr2=1.34e-6  M=6.000 μB ∫|m|=6.134 μB
SCF converged after 27 iterations
Magnetization: 6.0000 μB (244.0000 up, 238.0000 down)
Absolute magnetization: 6.1287 μB (∫|ρ↑−ρ↓|, with the PAW one-centre terms)
E sigma→0 (E₀):  -112456.069586 eV

Our DFT code, spin-polarised r²SCAN+U with U in eV of Co 4.46, polymorph F1 (state F1-1), seeded moments: nominal charges (some lines and columns)
Crystal: 54 atoms, lattice volume = 1236.821 Å³
Starting moments: Σ|m| = 7.6 μB on 2 of 54 sites
SCF iter   1: dr2=6.43e2  M=0.000 μB ∫|m|=0.744 μB
SCF iter   2: dr2=1.13e2  M=7.987 μB ∫|m|=8.131 μB
SCF iter  11: F=-112456.043555 eV  dr2=2.15e-2  M=6.000 μB ∫|m|=6.149 μB
SCF iter  21: F=-112456.069324 eV  dr2=5.05e-6  M=6.000 μB ∫|m|=6.133 μB
SCF converged after 21 iterations
Magnetization: 6.0000 μB (244.0000 up, 238.0000 down)
Absolute magnetization: 6.1285 μB (∫|ρ↑−ρ↓|, with the PAW one-centre terms)
E sigma→0 (E₀):  -112456.069324 eV

Our DFT code, spin-polarised r²SCAN+U with U in eV of Co 4.46, polymorph F1 (state F1-1), seeded moments: last state (some lines and columns)
Crystal: 54 atoms, lattice volume = 1236.821 Å³
Starting moments: Σ|m| = 5.38 μB on 2 of 54 sites
SCF iter   1: dr2=6.45e2  M=0.000 μB ∫|m|=0.522 μB
SCF iter   2: dr2=6.48e1  M=6.000 μB ∫|m|=6.106 μB
SCF iter   9: dr2=1.48e-2  M=6.000 μB ∫|m|=6.133 μB
SCF iter  16: F=-112456.069595 eV  dr2=4.24e-6  M=6.000 μB ∫|m|=6.134 μB
SCF converged after 16 iterations
Magnetization: 6.0000 μB (244.0000 up, 238.0000 down)
Absolute magnetization: 6.1287 μB (∫|ρ↑−ρ↓|, with the PAW one-centre terms)
E sigma→0 (E₀):  -112456.069595 eV

Our DFT code, spin-polarised r²SCAN+U with U in eV of Co 4.41, polymorph S1177, seeded moments: free atoms (some lines and columns)
Crystal: 54 atoms, lattice volume = 1369.265 Å³
Starting moments: Σ|m| = 8 μB on 2 of 54 sites
SCF iter   1: F=-111957.496496 eV  dr2=6.40e2  M=0.000 μB ∫|m|=0.836 μB
SCF iter   2: F=-112329.442088 eV  dr2=1.59e2  M=8.137 μB ∫|m|=8.915 μB
SCF iter  15: F=-112455.474345 eV  dr2=1.75e-3  M=6.000 μB ∫|m|=6.134 μB
SCF iter  28: F=-112455.488237 eV  dr2=2.01e-6  M=6.000 μB ∫|m|=6.133 μB
SCF converged after 28 iterations
Magnetization: 6.0000 μB (244.0000 up, 238.0000 down)
Absolute magnetization: 6.1295 μB (∫|ρ↑−ρ↓|, with the PAW one-centre terms)
E sigma→0 (E₀):  -112455.488237 eV

Our DFT code, spin-polarised r²SCAN+U with U in eV of Co 4.41, polymorph S1177, seeded moments: nominal charges (some lines and columns)
Crystal: 54 atoms, lattice volume = 1369.265 Å³
Starting moments: Σ|m| = 7.6 μB on 2 of 54 sites
SCF iter   1: dr2=6.40e2  M=0.000 μB ∫|m|=0.798 μB
SCF iter   2: dr2=1.33e2  M=8.000 μB ∫|m|=8.136 μB
SCF iter  13: F=-112455.485593 eV  dr2=3.67e-3  M=6.000 μB ∫|m|=6.134 μB
SCF iter  24: F=-112455.488142 eV  dr2=1.80e-6  M=6.000 μB ∫|m|=6.133 μB
SCF converged after 24 iterations
Magnetization: 6.0000 μB (244.0000 up, 238.0000 down)
Absolute magnetization: 6.1292 μB (∫|ρ↑−ρ↓|, with the PAW one-centre terms)
E sigma→0 (E₀):  -112455.488142 eV

Our DFT code, spin-polarised r²SCAN+U with U in eV of Co 4.41, polymorph S1177, seeded moments: last state (some lines and columns)
Crystal: 54 atoms, lattice volume = 1369.265 Å³
Starting moments: Σ|m| = 5.38 μB on 2 of 54 sites
SCF iter   1: dr2=6.42e2  M=0.000 μB ∫|m|=0.546 μB
SCF iter   2: dr2=7.03e1  M=6.000 μB ∫|m|=6.120 μB
SCF iter   9: dr2=2.05e-2  M=6.000 μB ∫|m|=6.132 μB
SCF iter  16: F=-112455.488274 eV  dr2=3.16e-5  M=6.000 μB ∫|m|=6.133 μB
SCF converged after 16 iterations
Magnetization: 6.0000 μB (244.0000 up, 238.0000 down)
Absolute magnetization: 6.1295 μB (∫|ρ↑−ρ↓|, with the PAW one-centre terms)
E sigma→0 (E₀):  -112455.488274 eV

Our DFT code, spin-polarised r²SCAN+U with U in eV of Co 4.27, Cu 4.0 (a trial value), polymorph S2779, seeded moments: free atoms (some lines and columns)
Crystal: 54 atoms, lattice volume = 1278.901 Å³
Starting moments: Σ|m| = 9.41 μB on 8 of 54 sites
SCF iter   1: F=-97477.504931 eV  dr2=1.55e4  M=1.294 μB ∫|m|=1.594 μB
SCF iter   2: F=-108930.205420 eV  dr2=3.68e3  M=0.736 μB ∫|m|=1.565 μB
SCF iter  29: F=-112452.183563 eV  dr2=2.20e-1  M=6.000 μB ∫|m|=7.975 μB
SCF iter  56: F=-112452.359305 eV  dr2=3.37e-6  M=6.000 μB ∫|m|=8.001 μB
SCF converged after 56 iterations
Magnetization: 5.9998 μB (243.9999 up, 238.0001 down)
Absolute magnetization: 7.9764 μB (∫|ρ↑−ρ↓|, with the PAW one-centre terms)
E sigma→0 (E₀):  -112452.359286 eV

Our DFT code, spin-polarised r²SCAN+U with U in eV of Co 4.27, Cu 4.0 (a trial value), polymorph S2779, seeded moments: nominal charges (some lines and columns)
Crystal: 54 atoms, lattice volume = 1278.901 Å³
Starting moments: Σ|m| = 7.6 μB on 2 of 54 sites
SCF iter   1: dr2=1.52e4  M=1.020 μB ∫|m|=1.399 μB
SCF iter   2: dr2=2.59e3  M=3.550 μB ∫|m|=4.566 μB
SCF iter  10: F=-112422.529295 eV  dr2=3.59e1  M=6.000 μB ∫|m|=6.570 μB
SCF iter  18: F=-112452.367463 eV  dr2=5.18e-7  M=4.000 μB ∫|m|=8.011 μB
SCF converged after 18 iterations
Magnetization: 4.0000 μB (243.0000 up, 239.0000 down)
Absolute magnetization: 7.9870 μB (∫|ρ↑−ρ↓|, with the PAW one-centre terms)
E sigma→0 (E₀):  -112452.366884 eV

Our DFT code, spin-polarised r²SCAN+U with U in eV of Co 4.27, Cu 4.0 (a trial value), polymorph S2779, seeded moments: last state (some lines and columns)
Crystal: 54 atoms, lattice volume = 1278.901 Å³
Starting moments: Σ|m| = 6.63 μB on 8 of 54 sites
SCF iter   1: dr2=1.55e4  M=0.910 μB ∫|m|=1.163 μB
SCF iter   2: dr2=3.06e3  M=0.525 μB ∫|m|=1.792 μB
SCF iter  21: F=-112446.526981 eV  dr2=9.61e0  M=4.000 μB ∫|m|=8.231 μB
SCF iter  41: F=-112452.367431 eV  dr2=5.59e-6  M=4.000 μB ∫|m|=8.011 μB
SCF converged after 41 iterations
Magnetization: 4.0000 μB (243.0000 up, 239.0000 down)
Absolute magnetization: 7.9866 μB (∫|ρ↑−ρ↓|, with the PAW one-centre terms)
E sigma→0 (E₀):  -112452.366846 eV

Our DFT code, spin-polarised r²SCAN+U with U in eV of Co 4.46, polymorph F3 (state F3-2), seeded moments: free atoms (some lines and columns)
Crystal: 54 atoms, lattice volume = 1254.638 Å³
Starting moments: Σ|m| = 8 μB on 2 of 54 sites
SCF iter   1: F=-111940.545217 eV  dr2=6.55e2  M=0.005 μB ∫|m|=0.820 μB
SCF iter   2: F=-112324.493353 eV  dr2=1.63e2  M=8.092 μB ∫|m|=9.010 μB
SCF iter  15: F=-112455.880444 eV  dr2=2.51e-3  M=6.000 μB ∫|m|=6.129 μB
SCF iter  29: F=-112455.896974 eV  dr2=2.54e-6  M=6.000 μB ∫|m|=6.129 μB
SCF converged after 29 iterations
Magnetization: 6.0000 μB (244.0000 up, 238.0000 down)
Absolute magnetization: 6.1243 μB (∫|ρ↑−ρ↓|, with the PAW one-centre terms)
E sigma→0 (E₀):  -112455.896974 eV

Our DFT code, spin-polarised r²SCAN+U with U in eV of Co 4.46, polymorph F3 (state F3-2), seeded moments: nominal charges (some lines and columns)
Crystal: 54 atoms, lattice volume = 1254.638 Å³
Starting moments: Σ|m| = 7.6 μB on 2 of 54 sites
SCF iter   1: dr2=6.56e2  M=0.005 μB ∫|m|=0.781 μB
SCF iter   2: dr2=1.41e2  M=8.000 μB ∫|m|=8.107 μB
SCF iter  12: F=-112455.894201 eV  dr2=1.30e-3  M=6.000 μB ∫|m|=6.129 μB
SCF iter  23: F=-112455.896891 eV  dr2=2.75e-6  M=6.000 μB ∫|m|=6.129 μB
SCF converged after 23 iterations
Magnetization: 6.0000 μB (244.0000 up, 238.0000 down)
Absolute magnetization: 6.1242 μB (∫|ρ↑−ρ↓|, with the PAW one-centre terms)
E sigma→0 (E₀):  -112455.896891 eV

Our DFT code, spin-polarised r²SCAN+U with U in eV of Co 4.46, polymorph F3 (state F3-2), seeded moments: last state (some lines and columns)
Crystal: 54 atoms, lattice volume = 1254.638 Å³
Starting moments: Σ|m| = 5.38 μB on 2 of 54 sites
SCF iter   1: dr2=6.58e2  M=0.003 μB ∫|m|=0.544 μB
SCF iter   2: dr2=6.96e1  M=6.000 μB ∫|m|=6.118 μB
SCF iter   8: dr2=2.81e-2  M=6.000 μB ∫|m|=6.125 μB
SCF iter  15: F=-112455.897086 eV  dr2=1.56e-5  M=6.000 μB ∫|m|=6.129 μB
SCF converged after 15 iterations
Magnetization: 6.0000 μB (244.0000 up, 238.0000 down)
Absolute magnetization: 6.1243 μB (∫|ρ↑−ρ↓|, with the PAW one-centre terms)
E sigma→0 (E₀):  -112455.897086 eV

Our DFT code, spin-polarised r²SCAN+U with U in eV of Co 4.46, polymorph S166, seeded moments: free atoms (some lines and columns)
Crystal: 54 atoms, lattice volume = 1276.580 Å³
Starting moments: Σ|m| = 8 μB on 2 of 54 sites
SCF iter   1: F=-111952.941412 eV  dr2=6.45e2  M=0.001 μB ∫|m|=0.887 μB
SCF iter   2: F=-112355.524768 eV  dr2=1.29e2  M=8.000 μB ∫|m|=8.209 μB
SCF iter  14: F=-112455.765789 eV  dr2=1.68e-3  M=6.000 μB ∫|m|=6.138 μB
SCF iter  27: F=-112455.793461 eV  dr2=3.36e-6  M=6.000 μB ∫|m|=6.139 μB
SCF converged after 27 iterations
Magnetization: 6.0000 μB (244.0000 up, 238.0000 down)
Absolute magnetization: 6.1347 μB (∫|ρ↑−ρ↓|, with the PAW one-centre terms)
E sigma→0 (E₀):  -112455.793461 eV

Our DFT code, spin-polarised r²SCAN+U with U in eV of Co 4.46, polymorph S166, seeded moments: nominal charges (some lines and columns)
Crystal: 54 atoms, lattice volume = 1276.580 Å³
Starting moments: Σ|m| = 7.6 μB on 2 of 54 sites
SCF iter   1: dr2=6.45e2  M=0.001 μB ∫|m|=0.850 μB
SCF iter   2: dr2=1.24e2  M=8.000 μB ∫|m|=8.155 μB
SCF iter  11: F=-112455.783216 eV  dr2=6.31e-3  M=6.000 μB ∫|m|=6.148 μB
SCF iter  20: F=-112455.793443 eV  dr2=5.54e-6  M=6.000 μB ∫|m|=6.140 μB
SCF converged after 20 iterations
Magnetization: 6.0000 μB (244.0000 up, 238.0000 down)
Absolute magnetization: 6.1351 μB (∫|ρ↑−ρ↓|, with the PAW one-centre terms)
E sigma→0 (E₀):  -112455.793443 eV

Our DFT code, spin-polarised r²SCAN+U with U in eV of Co 4.46, polymorph S166, seeded moments: last state (some lines and columns)
Crystal: 54 atoms, lattice volume = 1276.580 Å³
Starting moments: Σ|m| = 5.36 μB on 2 of 54 sites
SCF iter   1: dr2=6.47e2  M=0.001 μB ∫|m|=0.576 μB
SCF iter   2: dr2=6.62e1  M=6.000 μB ∫|m|=6.113 μB
SCF iter   9: dr2=1.99e-2  M=6.000 μB ∫|m|=6.139 μB
SCF iter  16: F=-112455.793810 eV  dr2=8.44e-6  M=6.000 μB ∫|m|=6.139 μB
SCF converged after 16 iterations
Magnetization: 6.0000 μB (244.0000 up, 238.0000 down)
Absolute magnetization: 6.1347 μB (∫|ρ↑−ρ↓|, with the PAW one-centre terms)
E sigma→0 (E₀):  -112455.793810 eV

Our DFT code, spin-polarised r²SCAN+U with U in eV of Co 4.43, polymorph S186, seeded moments: free atoms (some lines and columns)
Crystal: 54 atoms, lattice volume = 1249.219 Å³
Starting moments: Σ|m| = 8 μB on 2 of 54 sites
SCF iter   1: F=-111953.478296 eV  dr2=6.42e2  M=0.001 μB ∫|m|=0.861 μB
SCF iter   2: F=-112361.293468 eV  dr2=1.20e2  M=7.548 μB ∫|m|=8.032 μB
SCF iter  15: F=-112455.840716 eV  dr2=1.39e-3  M=6.000 μB ∫|m|=6.147 μB
SCF iter  29: F=-112455.852585 eV  dr2=1.33e-6  M=6.000 μB ∫|m|=6.148 μB
SCF converged after 29 iterations
Magnetization: 6.0000 μB (244.0000 up, 238.0000 down)
Absolute magnetization: 6.1436 μB (∫|ρ↑−ρ↓|, with the PAW one-centre terms)
E sigma→0 (E₀):  -112455.852585 eV

Our DFT code, spin-polarised r²SCAN+U with U in eV of Co 4.43, polymorph S186, seeded moments: nominal charges (some lines and columns)
Crystal: 54 atoms, lattice volume = 1249.219 Å³
Starting moments: Σ|m| = 7.6 μB on 2 of 54 sites
SCF iter   1: dr2=6.43e2  M=0.001 μB ∫|m|=0.822 μB
SCF iter   2: dr2=1.19e2  M=8.000 μB ∫|m|=8.127 μB
SCF iter  12: F=-112455.846973 eV  dr2=2.15e-3  M=6.000 μB ∫|m|=6.155 μB
SCF iter  23: F=-112455.852184 eV  dr2=2.68e-6  M=6.000 μB ∫|m|=6.149 μB
SCF converged after 23 iterations
Magnetization: 6.0000 μB (244.0000 up, 238.0000 down)
Absolute magnetization: 6.1442 μB (∫|ρ↑−ρ↓|, with the PAW one-centre terms)
E sigma→0 (E₀):  -112455.852184 eV

Our DFT code, spin-polarised r²SCAN+U with U in eV of Co 4.43, polymorph S186, seeded moments: last state (some lines and columns)
Crystal: 54 atoms, lattice volume = 1249.219 Å³
Starting moments: Σ|m| = 5.36 μB on 2 of 54 sites
SCF iter   1: dr2=6.44e2  M=0.001 μB ∫|m|=0.568 μB
SCF iter   2: dr2=6.23e1  M=6.000 μB ∫|m|=6.102 μB
SCF iter   8: dr2=7.02e-2  M=6.000 μB ∫|m|=6.148 μB
SCF iter  14: F=-112455.852584 eV  dr2=3.09e-5  M=6.000 μB ∫|m|=6.148 μB
SCF converged after 14 iterations
Magnetization: 6.0000 μB (244.0000 up, 238.0000 down)
Absolute magnetization: 6.1436 μB (∫|ρ↑−ρ↓|, with the PAW one-centre terms)
E sigma→0 (E₀):  -112455.852584 eV

Our DFT code, spin-polarised r²SCAN+U with U in eV of Co 4.39, polymorph S2029, seeded moments: free atoms (some lines and columns)
Crystal: 54 atoms, lattice volume = 1333.034 Å³
Starting moments: Σ|m| = 8 μB on 2 of 54 sites
SCF iter   1: F=-111849.829097 eV  dr2=7.52e2  M=0.025 μB ∫|m|=0.853 μB
SCF iter   2: F=-112317.472126 eV  dr2=1.73e2  M=8.710 μB ∫|m|=9.329 μB
SCF iter  16: F=-112454.883126 eV  dr2=3.39e-3  M=6.000 μB ∫|m|=6.140 μB
SCF iter  30: F=-112454.896476 eV  dr2=2.11e-6  M=6.000 μB ∫|m|=6.138 μB
SCF converged after 30 iterations
Magnetization: 6.0000 μB (244.0000 up, 238.0000 down)
Absolute magnetization: 6.1334 μB (∫|ρ↑−ρ↓|, with the PAW one-centre terms)
E sigma→0 (E₀):  -112454.896476 eV

Our DFT code, spin-polarised r²SCAN+U with U in eV of Co 4.39, polymorph S2029, seeded moments: nominal charges (some lines and columns)
Crystal: 54 atoms, lattice volume = 1333.034 Å³
Starting moments: Σ|m| = 7.6 μB on 2 of 54 sites
SCF iter   1: dr2=7.52e2  M=0.023 μB ∫|m|=0.858 μB
SCF iter   2: dr2=1.30e2  M=7.996 μB ∫|m|=8.140 μB
SCF iter  19: F=-112454.636964 eV  dr2=3.20e-1  M=6.000 μB ∫|m|=6.140 μB
SCF iter  36: F=-112454.896434 eV  dr2=2.01e-6  M=6.000 μB ∫|m|=6.138 μB
SCF converged after 36 iterations
Magnetization: 6.0000 μB (244.0000 up, 238.0000 down)
Absolute magnetization: 6.1336 μB (∫|ρ↑−ρ↓|, with the PAW one-centre terms)
E sigma→0 (E₀):  -112454.896434 eV

Our DFT code, spin-polarised r²SCAN+U with U in eV of Co 4.39, polymorph S2029, seeded moments: last state (some lines and columns)
Crystal: 54 atoms, lattice volume = 1333.034 Å³
Starting moments: Σ|m| = 5.37 μB on 2 of 54 sites
SCF iter   1: dr2=7.54e2  M=0.016 μB ∫|m|=0.553 μB
SCF iter   2: dr2=6.81e1  M=6.000 μB ∫|m|=6.114 μB
SCF iter   8: dr2=7.65e-2  M=6.000 μB ∫|m|=6.141 μB
SCF iter  15: F=-112454.896371 eV  dr2=2.49e-5  M=6.000 μB ∫|m|=6.138 μB
SCF converged after 15 iterations
Magnetization: 6.0000 μB (244.0000 up, 238.0000 down)
Absolute magnetization: 6.1336 μB (∫|ρ↑−ρ↓|, with the PAW one-centre terms)
E sigma→0 (E₀):  -112454.896371 eV

Our DFT code, spin-polarised r²SCAN+U with U in eV of Co 4.47, polymorph S356, seeded moments: free atoms (some lines and columns)
Crystal: 54 atoms, lattice volume = 1238.888 Å³
Starting moments: Σ|m| = 8 μB on 2 of 54 sites
SCF iter   1: F=-111942.044181 eV  dr2=6.58e2  M=0.000 μB ∫|m|=0.872 μB
SCF iter   2: F=-112360.998613 eV  dr2=1.22e2  M=6.206 μB ∫|m|=7.210 μB
SCF iter  11: F=-112455.464394 eV  dr2=2.81e-2  M=6.000 μB ∫|m|=6.150 μB
SCF iter  21: F=-112455.498937 eV  dr2=5.11e-6  M=6.000 μB ∫|m|=6.140 μB
SCF converged after 21 iterations
Magnetization: 6.0000 μB (244.0000 up, 238.0000 down)
Absolute magnetization: 6.1356 μB (∫|ρ↑−ρ↓|, with the PAW one-centre terms)
E sigma→0 (E₀):  -112455.498937 eV

Our DFT code, spin-polarised r²SCAN+U with U in eV of Co 4.47, polymorph S356, seeded moments: nominal charges (some lines and columns)
Crystal: 54 atoms, lattice volume = 1238.888 Å³
Starting moments: Σ|m| = 7.6 μB on 2 of 54 sites
SCF iter   1: dr2=6.59e2  M=0.000 μB ∫|m|=0.834 μB
SCF iter   2: dr2=1.20e2  M=7.986 μB ∫|m|=8.162 μB
SCF iter  10: F=-112455.480367 eV  dr2=9.45e-3  M=6.000 μB ∫|m|=6.154 μB
SCF iter  18: F=-112455.498792 eV  dr2=1.05e-5  M=6.000 μB ∫|m|=6.140 μB
SCF converged after 18 iterations
Magnetization: 6.0000 μB (244.0000 up, 238.0000 down)
Absolute magnetization: 6.1359 μB (∫|ρ↑−ρ↓|, with the PAW one-centre terms)
E sigma→0 (E₀):  -112455.498792 eV

Our DFT code, spin-polarised r²SCAN+U with U in eV of Co 4.47, polymorph S356, seeded moments: last state (some lines and columns)
Crystal: 54 atoms, lattice volume = 1238.888 Å³
Starting moments: Σ|m| = 5.37 μB on 2 of 54 sites
SCF iter   1: dr2=6.61e2  M=0.000 μB ∫|m|=0.595 μB
SCF iter   2: dr2=6.58e1  M=6.000 μB ∫|m|=6.110 μB
SCF iter   8: dr2=7.65e-2  M=6.000 μB ∫|m|=6.140 μB
SCF iter  14: F=-112455.499045 eV  dr2=4.02e-5  M=6.000 μB ∫|m|=6.140 μB
SCF converged after 14 iterations
Magnetization: 6.0000 μB (244.0000 up, 238.0000 down)
Absolute magnetization: 6.1357 μB (∫|ρ↑−ρ↓|, with the PAW one-centre terms)
E sigma→0 (E₀):  -112455.499045 eV

Our DFT code, spin-polarised r²SCAN+U with U in eV of Co 4.47, polymorph S369, seeded moments: free atoms (some lines and columns)
Crystal: 54 atoms, lattice volume = 1313.688 Å³
Starting moments: Σ|m| = 8 μB on 2 of 54 sites
SCF iter   1: F=-111949.628295 eV  dr2=6.45e2  M=0.000 μB ∫|m|=0.797 μB
SCF iter   2: F=-112283.465411 eV  dr2=2.10e2  M=9.173 μB ∫|m|=10.145 μB
SCF iter  16: F=-112455.830830 eV  dr2=2.90e-3  M=6.000 μB ∫|m|=6.123 μB
SCF iter  30: F=-112455.841491 eV  dr2=2.24e-6  M=6.000 μB ∫|m|=6.123 μB
SCF converged after 30 iterations
Magnetization: 6.0000 μB (244.0000 up, 238.0000 down)
Absolute magnetization: 6.1184 μB (∫|ρ↑−ρ↓|, with the PAW one-centre terms)
E sigma→0 (E₀):  -112455.841491 eV

Our DFT code, spin-polarised r²SCAN+U with U in eV of Co 4.47, polymorph S369, seeded moments: nominal charges (some lines and columns)
Crystal: 54 atoms, lattice volume = 1313.688 Å³
Starting moments: Σ|m| = 7.6 μB on 2 of 54 sites
SCF iter   1: dr2=6.45e2  M=0.000 μB ∫|m|=0.769 μB
SCF iter   2: dr2=1.37e2  M=7.988 μB ∫|m|=8.131 μB
SCF iter  14: F=-112455.838957 eV  dr2=2.37e-4  M=6.000 μB ∫|m|=6.123 μB
SCF iter  26: F=-112455.841514 eV  dr2=1.44e-6  M=6.000 μB ∫|m|=6.123 μB
SCF converged after 26 iterations
Magnetization: 6.0000 μB (244.0000 up, 238.0000 down)
Absolute magnetization: 6.1182 μB (∫|ρ↑−ρ↓|, with the PAW one-centre terms)
E sigma→0 (E₀):  -112455.841514 eV

Our DFT code, spin-polarised r²SCAN+U with U in eV of Co 4.47, polymorph S369, seeded moments: last state (some lines and columns)
Crystal: 54 atoms, lattice volume = 1313.688 Å³
Starting moments: Σ|m| = 5.38 μB on 2 of 54 sites
SCF iter   1: dr2=6.47e2  M=0.000 μB ∫|m|=0.522 μB
SCF iter   2: dr2=7.06e1  M=6.000 μB ∫|m|=6.107 μB
SCF iter  10: F=-112455.838648 eV  dr2=6.23e-3  M=6.000 μB ∫|m|=6.122 μB
SCF iter  18: F=-112455.841530 eV  dr2=2.25e-6  M=6.000 μB ∫|m|=6.123 μB
SCF converged after 18 iterations
Magnetization: 6.0000 μB (244.0000 up, 238.0000 down)
Absolute magnetization: 6.1183 μB (∫|ρ↑−ρ↓|, with the PAW one-centre terms)
E sigma→0 (E₀):  -112455.841530 eV

Our DFT code, spin-polarised r²SCAN+U with U in eV of Co 4.36, polymorph S399, seeded moments: free atoms (some lines and columns)
Crystal: 54 atoms, lattice volume = 1276.293 Å³
Starting moments: Σ|m| = 8 μB on 2 of 54 sites
SCF iter   1: F=-111858.729209 eV  dr2=7.46e2  M=0.020 μB ∫|m|=0.837 μB
SCF iter   2: F=-112342.457542 eV  dr2=1.44e2  M=7.800 μB ∫|m|=9.160 μB
SCF iter  20: F=-112455.834266 eV  dr2=3.87e-3  M=6.000 μB ∫|m|=6.170 μB
SCF iter  38: F=-112455.989307 eV  dr2=7.66e-6  M=6.000 μB ∫|m|=6.178 μB
SCF converged after 38 iterations
Magnetization: 6.0000 μB (244.0000 up, 238.0000 down)
Absolute magnetization: 6.1741 μB (∫|ρ↑−ρ↓|, with the PAW one-centre terms)
E sigma→0 (E₀):  -112455.989307 eV

Our DFT code, spin-polarised r²SCAN+U with U in eV of Co 4.36, polymorph S399, seeded moments: nominal charges (some lines and columns)
Crystal: 54 atoms, lattice volume = 1276.293 Å³
Starting moments: Σ|m| = 7.6 μB on 2 of 54 sites
SCF iter   1: dr2=7.47e2  M=0.019 μB ∫|m|=0.798 μB
SCF iter   2: dr2=1.19e2  M=7.772 μB ∫|m|=8.133 μB
SCF iter  15: F=-112455.984548 eV  dr2=6.40e-4  M=6.000 μB ∫|m|=6.179 μB
SCF iter  28: F=-112455.989627 eV  dr2=2.59e-6  M=6.000 μB ∫|m|=6.178 μB
SCF converged after 28 iterations
Magnetization: 6.0000 μB (244.0000 up, 238.0000 down)
Absolute magnetization: 6.1739 μB (∫|ρ↑−ρ↓|, with the PAW one-centre terms)
E sigma→0 (E₀):  -112455.989627 eV

Our DFT code, spin-polarised r²SCAN+U with U in eV of Co 4.36, polymorph S399, seeded moments: last state (some lines and columns)
Crystal: 54 atoms, lattice volume = 1276.293 Å³
Starting moments: Σ|m| = 5.35 μB on 2 of 54 sites
SCF iter   1: dr2=7.49e2  M=0.012 μB ∫|m|=0.557 μB
SCF iter   2: dr2=6.50e1  M=6.000 μB ∫|m|=6.122 μB
SCF iter   8: dr2=6.71e-2  M=6.000 μB ∫|m|=6.178 μB
SCF iter  15: F=-112455.989674 eV  dr2=2.37e-5  M=6.000 μB ∫|m|=6.178 μB
SCF converged after 15 iterations
Magnetization: 6.0000 μB (244.0000 up, 238.0000 down)
Absolute magnetization: 6.1739 μB (∫|ρ↑−ρ↓|, with the PAW one-centre terms)
E sigma→0 (E₀):  -112455.989674 eV

Our DFT code, spin-polarised r²SCAN+U with U in eV of Co 4.44, polymorph S476 (state S500), seeded moments: free atoms (some lines and columns)
Crystal: 54 atoms, lattice volume = 1324.459 Å³
Starting moments: Σ|m| = 8 μB on 2 of 54 sites
SCF iter   1: F=-111876.026423 eV  dr2=7.30e2  M=-0.000 μB ∫|m|=0.892 μB
SCF iter   2: F=-112342.186934 eV  dr2=1.44e2  M=7.999 μB ∫|m|=9.046 μB
SCF iter  32: F=-112455.721604 eV  dr2=1.50e-4  M=6.000 μB ∫|m|=6.174 μB
SCF iter  62: F=-112455.751469 eV  dr2=3.31e-6  M=6.000 μB ∫|m|=6.172 μB
SCF converged after 62 iterations
Magnetization: 6.0000 μB (244.0000 up, 238.0000 down)
Absolute magnetization: 6.1669 μB (∫|ρ↑−ρ↓|, with the PAW one-centre terms)
E sigma→0 (E₀):  -112455.751469 eV

Our DFT code, spin-polarised r²SCAN+U with U in eV of Co 4.44, polymorph S476 (state S500), seeded moments: nominal charges (some lines and columns)
Crystal: 54 atoms, lattice volume = 1324.459 Å³
Starting moments: Σ|m| = 7.6 μB on 2 of 54 sites
SCF iter   1: dr2=7.30e2  M=-0.001 μB ∫|m|=0.884 μB
SCF iter   2: dr2=1.22e2  M=8.000 μB ∫|m|=8.117 μB
SCF iter  13: F=-112455.745958 eV  dr2=1.30e-2  M=6.000 μB ∫|m|=6.173 μB
SCF iter  24: F=-112455.751370 eV  dr2=2.03e-6  M=6.000 μB ∫|m|=6.172 μB
SCF converged after 24 iterations
Magnetization: 6.0000 μB (244.0000 up, 238.0000 down)
Absolute magnetization: 6.1671 μB (∫|ρ↑−ρ↓|, with the PAW one-centre terms)
E sigma→0 (E₀):  -112455.751370 eV

Our DFT code, spin-polarised r²SCAN+U with U in eV of Co 4.44, polymorph S476 (state S500), seeded moments: last state (some lines and columns)
Crystal: 54 atoms, lattice volume = 1324.459 Å³
Starting moments: Σ|m| = 5.36 μB on 2 of 54 sites
SCF iter   1: dr2=7.33e2  M=-0.001 μB ∫|m|=0.587 μB
SCF iter   2: dr2=6.47e1  M=6.000 μB ∫|m|=6.114 μB
SCF iter   8: dr2=7.67e-2  M=6.000 μB ∫|m|=6.173 μB
SCF iter  14: F=-112455.751597 eV  dr2=3.93e-5  M=6.000 μB ∫|m|=6.172 μB
SCF converged after 14 iterations
Magnetization: 6.0000 μB (244.0000 up, 238.0000 down)
Absolute magnetization: 6.1674 μB (∫|ρ↑−ρ↓|, with the PAW one-centre terms)
E sigma→0 (E₀):  -112455.751597 eV

Our DFT code, spin-polarised r²SCAN+U with U in eV of Co 4.41, polymorph S647, seeded moments: free atoms (some lines and columns)
Crystal: 54 atoms, lattice volume = 1281.201 Å³
Starting moments: Σ|m| = 8 μB on 2 of 54 sites
SCF iter   1: F=-111814.431352 eV  dr2=7.97e2  M=0.016 μB ∫|m|=0.841 μB
SCF iter   2: F=-112293.883105 eV  dr2=2.00e2  M=9.983 μB ∫|m|=10.107 μB
SCF iter  15: F=-112455.704171 eV  dr2=1.94e-3  M=6.000 μB ∫|m|=6.138 μB
SCF iter  28: F=-112455.717066 eV  dr2=2.82e-6  M=6.000 μB ∫|m|=6.137 μB
SCF converged after 28 iterations
Magnetization: 6.0000 μB (244.0000 up, 238.0000 down)
Absolute magnetization: 6.1324 μB (∫|ρ↑−ρ↓|, with the PAW one-centre terms)
E sigma→0 (E₀):  -112455.717066 eV

Our DFT code, spin-polarised r²SCAN+U with U in eV of Co 4.41, polymorph S647, seeded moments: nominal charges (some lines and columns)
Crystal: 54 atoms, lattice volume = 1281.201 Å³
Starting moments: Σ|m| = 7.6 μB on 2 of 54 sites
SCF iter   1: dr2=7.97e2  M=0.015 μB ∫|m|=0.802 μB
SCF iter   2: dr2=1.31e2  M=8.000 μB ∫|m|=8.160 μB
SCF iter  10: F=-112455.655554 eV  dr2=1.18e-2  M=6.000 μB ∫|m|=6.166 μB
SCF iter  18: F=-112455.716953 eV  dr2=8.74e-6  M=6.000 μB ∫|m|=6.136 μB
SCF converged after 18 iterations
Magnetization: 6.0000 μB (244.0000 up, 238.0000 down)
Absolute magnetization: 6.1323 μB (∫|ρ↑−ρ↓|, with the PAW one-centre terms)
E sigma→0 (E₀):  -112455.716953 eV

Our DFT code, spin-polarised r²SCAN+U with U in eV of Co 4.41, polymorph S647, seeded moments: last state (some lines and columns)
Crystal: 54 atoms, lattice volume = 1281.201 Å³
Starting moments: Σ|m| = 5.37 μB on 2 of 54 sites
SCF iter   1: dr2=7.99e2  M=0.011 μB ∫|m|=0.553 μB
SCF iter   2: dr2=6.87e1  M=6.000 μB ∫|m|=6.123 μB
SCF iter   9: dr2=7.88e-3  M=6.000 μB ∫|m|=6.142 μB
SCF iter  16: F=-112455.717142 eV  dr2=2.91e-6  M=6.000 μB ∫|m|=6.137 μB
SCF converged after 16 iterations
Magnetization: 6.0000 μB (244.0000 up, 238.0000 down)
Absolute magnetization: 6.1324 μB (∫|ρ↑−ρ↓|, with the PAW one-centre terms)
E sigma→0 (E₀):  -112455.717142 eV

Our DFT code, spin-polarised r²SCAN+U with U in eV of Co 4.41, polymorph S739, seeded moments: free atoms (some lines and columns)
Crystal: 54 atoms, lattice volume = 1348.964 Å³
Starting moments: Σ|m| = 8 μB on 2 of 54 sites
SCF iter   1: F=-111785.986531 eV  dr2=8.28e2  M=0.007 μB ∫|m|=0.837 μB
SCF iter   2: F=-112292.093788 eV  dr2=2.02e2  M=8.866 μB ∫|m|=10.163 μB
SCF iter  17: F=-112455.838829 eV  dr2=9.96e-4  M=6.000 μB ∫|m|=6.137 μB
SCF iter  32: F=-112455.880302 eV  dr2=1.72e-6  M=6.000 μB ∫|m|=6.140 μB
SCF converged after 32 iterations
Magnetization: 6.0000 μB (244.0000 up, 238.0000 down)
Absolute magnetization: 6.1360 μB (∫|ρ↑−ρ↓|, with the PAW one-centre terms)
E sigma→0 (E₀):  -112455.880302 eV

Our DFT code, spin-polarised r²SCAN+U with U in eV of Co 4.41, polymorph S739, seeded moments: nominal charges (some lines and columns)
Crystal: 54 atoms, lattice volume = 1348.964 Å³
Starting moments: Σ|m| = 7.6 μB on 2 of 54 sites
SCF iter   1: dr2=8.29e2  M=0.006 μB ∫|m|=0.800 μB
SCF iter   2: dr2=1.33e2  M=8.000 μB ∫|m|=8.160 μB
SCF iter  12: F=-112455.877809 eV  dr2=1.09e-3  M=6.000 μB ∫|m|=6.142 μB
SCF iter  23: F=-112455.880148 eV  dr2=2.32e-6  M=6.000 μB ∫|m|=6.140 μB
SCF converged after 23 iterations
Magnetization: 6.0000 μB (244.0000 up, 238.0000 down)
Absolute magnetization: 6.1359 μB (∫|ρ↑−ρ↓|, with the PAW one-centre terms)
E sigma→0 (E₀):  -112455.880148 eV

Our DFT code, spin-polarised r²SCAN+U with U in eV of Co 4.41, polymorph S739, seeded moments: last state (some lines and columns)
Crystal: 54 atoms, lattice volume = 1348.964 Å³
Starting moments: Σ|m| = 5.37 μB on 2 of 54 sites
SCF iter   1: dr2=8.31e2  M=0.004 μB ∫|m|=0.555 μB
SCF iter   2: dr2=7.03e1  M=6.000 μB ∫|m|=6.116 μB
SCF iter   8: dr2=6.62e-2  M=6.000 μB ∫|m|=6.141 μB
SCF iter  14: F=-112455.880286 eV  dr2=3.36e-5  M=6.000 μB ∫|m|=6.140 μB
SCF converged after 14 iterations
Magnetization: 6.0000 μB (244.0000 up, 238.0000 down)
Absolute magnetization: 6.1357 μB (∫|ρ↑−ρ↓|, with the PAW one-centre terms)
E sigma→0 (E₀):  -112455.880286 eV

Our DFT code, spin-polarised r²SCAN+U with U in eV of Co 4.37, polymorph S844, seeded moments: free atoms (some lines and columns)
Crystal: 54 atoms, lattice volume = 1335.798 Å³
Starting moments: Σ|m| = 8 μB on 2 of 54 sites
SCF iter   1: F=-111869.753705 eV  dr2=7.39e2  M=0.009 μB ∫|m|=0.792 μB
SCF iter   2: F=-112313.456239 eV  dr2=1.78e2  M=8.360 μB ∫|m|=9.781 μB
SCF iter  15: F=-112455.736217 eV  dr2=1.52e-3  M=6.000 μB ∫|m|=6.144 μB
SCF iter  29: F=-112455.780978 eV  dr2=7.27e-6  M=6.000 μB ∫|m|=6.141 μB
SCF converged after 29 iterations
Magnetization: 6.0000 μB (244.0000 up, 238.0000 down)
Absolute magnetization: 6.1362 μB (∫|ρ↑−ρ↓|, with the PAW one-centre terms)
E sigma→0 (E₀):  -112455.780978 eV

Our DFT code, spin-polarised r²SCAN+U with U in eV of Co 4.37, polymorph S844, seeded moments: nominal charges (some lines and columns)
Crystal: 54 atoms, lattice volume = 1335.798 Å³
Starting moments: Σ|m| = 7.6 μB on 2 of 54 sites
SCF iter   1: dr2=7.39e2  M=0.009 μB ∫|m|=0.753 μB
SCF iter   2: dr2=1.31e2  M=8.000 μB ∫|m|=8.148 μB
SCF iter  11: F=-112455.760715 eV  dr2=1.15e-2  M=6.000 μB ∫|m|=6.154 μB
SCF iter  20: F=-112455.780551 eV  dr2=6.74e-6  M=6.000 μB ∫|m|=6.141 μB
SCF converged after 20 iterations
Magnetization: 6.0000 μB (244.0000 up, 238.0000 down)
Absolute magnetization: 6.1362 μB (∫|ρ↑−ρ↓|, with the PAW one-centre terms)
E sigma→0 (E₀):  -112455.780551 eV

Our DFT code, spin-polarised r²SCAN+U with U in eV of Co 4.37, polymorph S844, seeded moments: last state (some lines and columns)
Crystal: 54 atoms, lattice volume = 1335.798 Å³
Starting moments: Σ|m| = 5.38 μB on 2 of 54 sites
SCF iter   1: dr2=7.41e2  M=0.006 μB ∫|m|=0.523 μB
SCF iter   2: dr2=6.89e1  M=6.000 μB ∫|m|=6.137 μB
SCF iter   8: dr2=7.78e-2  M=6.000 μB ∫|m|=6.142 μB
SCF iter  14: F=-112455.781011 eV  dr2=4.86e-5  M=6.000 μB ∫|m|=6.141 μB
SCF converged after 14 iterations
Magnetization: 6.0000 μB (244.0000 up, 238.0000 down)
Absolute magnetization: 6.1365 μB (∫|ρ↑−ρ↓|, with the PAW one-centre terms)
E sigma→0 (E₀):  -112455.781011 eV
